# Powder patterns and thermal motion: K2Na2Ca10Ag3HgCl28, polymorph F2

DFT here is VASP in r²SCAN+rVV10.

The nominal charges in K2Na2Ca10Ag3HgCl28 are K +1, Na +1, Ca +2, Ag +1, Hg +1 and Cl -1.

Conventional cell of ordering F2-1 at 300 K, from DFT's static cell and the learned potential's expansion by zero-point and thermal motion together
Polymorph F2 is an ensemble of orderings. Patterns were simulated for ordering F2-1 (P1, 46 atoms) and ordering F2-98 (P1, 46 atoms), which stand for 61% and 16% of its weight at 300 K, each for itself and for any uncalculated orderings that are assigned to it. The drawn pattern is their sum with those weights. Each is a periodic ordering, so disorder within a crystal isn't included. The tables here are for ordering F2-1 alone.
| Space group | a (Å) | b | c | α (°) | β | γ |
| --- | --- | --- | --- | --- | --- | --- |
| P1 | 6.441 | 7.536 | 25.604 | 95.1 | 91.1 | 90.1 |

Its highest X-ray peaks from 2θ = 3.1° to 70°, simulated for a wavelength of 1.5406 Å and lines 0.12° wide, each given by the reflection that adds the most at its top, and how far the learned potential's own cell would shift that
| h k l | d (Å) | 2θ (°) | Peak's height (highest = 100) | Shift in 2θ (°) |
| --- | --- | --- | --- | --- |
| 0 0 1 | 25.497 | 3.46 | 100 | −0.01 |
| 0 0 2 | 12.749 | 6.93 | 24 | −0.01 |
| 0 0 3 | 8.499 | 10.40 | 10 | −0.02 |
| 1 1 −1 | 4.857 | 18.25 | 5 | −0.02 |
| 1 1 −4 | 4.017 | 22.11 | 5 | −0.05 |
| 1 2 3 | 2.942 | 30.36 | 7 | 0.06 |

Mean square displacements in ordering F2-1 at 300 K, in the learned potential (Å²)
| Na | Cl | K | Ca | Ag | Hg |
| --- | --- | --- | --- | --- | --- |
| 0.0292 | 0.0280 | 0.0338 | 0.0172 | 0.0495 | 0.0308 |

Limits and warnings
Texture, absorption, anomalous scattering and diffuse scattering are left out.
Each ordering is periodic, so lines that come only from its order would be weaker, broader or absent in a disordered sample.
The neutron pattern is the nuclei's alone, with no magnetic lines.
Neutrons are strongly absorbed by natural Hg, and that absorption is left out.
In ordering F2-1 61% of the rms force at 600 K isn't harmonic, so its values at that temperature and above are rough.
For Ag in ordering F2-1 57% of the rms force isn't harmonic at 300 K, so that element's motion is rough from there.
In ordering F2-98 46% of the rms force at 300 K isn't harmonic, so its values at that temperature and above are rough.
For Hg in ordering F2-98 51% of the rms force isn't harmonic at 100 K, so that element's motion is rough from there.
No separate long-range electric term is added to the phonons, so the splitting of longitudinal from transverse optical modes is missing at Γ and rough near it.
